# Tests for magnetic moments: CsAlSnAs2

The nominal charges in CsAlSnAs2 are Cs +1, Al +3, Sn +2 and As -3.

Our DFT code, spin-polarised r²SCAN, polymorph S306, seeded moments: parallel (some lines and columns)
Crystal: 10 atoms, lattice volume = 304.274 Å³
Starting moments: Σ|m| = 10 μB on 10 of 10 sites
SCF iter   1: F=-43990.632788 eV  dr2=5.47e0  M=0.000 μB ∫|m|=0.679 μB
SCF iter   2: F=-43992.299197 eV  dr2=2.29e0  M=0.000 μB ∫|m|=0.566 μB
SCF iter  10: F=-43993.231260 eV  dr2=2.79e-6  M=0.000 μB ∫|m|=0.026 μB
SCF iter  18: F=-43993.231371 eV  dr2=5.18e-12  M=0.000 μB ∫|m|=0.000 μB
SCF converged after 18 iterations
Magnetization: 0.0000 μB (56.0000 up, 56.0000 down)
Absolute magnetization: 0.0000 μB (∫|ρ↑−ρ↓|, with the PAW one-centre terms)
E sigma→0 (E₀):  -43993.231371 eV

Our DFT code, spin-polarised r²SCAN, polymorph S306, seeded moments: opposed 1 (some lines and columns)
Crystal: 10 atoms, lattice volume = 304.274 Å³
Starting moments: Σ|m| = 10 μB on 10 of 10 sites
SCF iter   1: F=-43990.503485 eV  dr2=5.48e0  M=0.000 μB ∫|m|=1.297 μB
SCF iter   2: F=-43992.246590 eV  dr2=2.27e0  M=0.000 μB ∫|m|=1.113 μB
SCF iter  10: F=-43993.231269 eV  dr2=4.37e-6  M=0.000 μB ∫|m|=0.035 μB
SCF iter  18: F=-43993.231371 eV  dr2=9.99e-12  M=0.000 μB ∫|m|=0.000 μB
SCF converged after 18 iterations
Magnetization: 0.0000 μB (56.0000 up, 56.0000 down)
Absolute magnetization: 0.0000 μB (∫|ρ↑−ρ↓|, with the PAW one-centre terms)
E sigma→0 (E₀):  -43993.231371 eV

Our DFT code, spin-polarised r²SCAN, polymorph S306, seeded moments: opposed 2 (some lines and columns)
Crystal: 10 atoms, lattice volume = 304.274 Å³
Starting moments: Σ|m| = 10 μB on 10 of 10 sites
SCF iter   1: F=-43990.517155 eV  dr2=5.48e0  M=0.000 μB ∫|m|=0.981 μB
SCF iter   2: F=-43992.262951 eV  dr2=2.26e0  M=0.000 μB ∫|m|=0.814 μB
SCF iter  10: F=-43993.231293 eV  dr2=2.61e-6  M=0.000 μB ∫|m|=0.026 μB
SCF iter  18: F=-43993.231371 eV  dr2=6.96e-12  M=0.000 μB ∫|m|=0.000 μB
SCF converged after 18 iterations
Magnetization: 0.0000 μB (56.0000 up, 56.0000 down)
Absolute magnetization: 0.0000 μB (∫|ρ↑−ρ↓|, with the PAW one-centre terms)
E sigma→0 (E₀):  -43993.231371 eV

Our DFT code, spin-polarised r²SCAN, polymorph F2 (state F2-1), seeded moments: parallel (some lines and columns)
Crystal: 20 atoms, lattice volume = 615.120 Å³
Starting moments: Σ|m| = 20 μB on 20 of 20 sites
SCF iter   1: F=-87976.251458 eV  dr2=1.84e1  M=0.000 μB ∫|m|=1.352 μB
SCF iter   2: F=-87984.610987 eV  dr2=5.65e0  M=0.000 μB ∫|m|=1.108 μB
SCF iter  10: F=-87987.241342 eV  dr2=3.42e-6  M=0.000 μB ∫|m|=0.065 μB
SCF iter  18: F=-87987.241627 eV  dr2=1.73e-11  M=0.000 μB ∫|m|=0.000 μB
SCF converged after 18 iterations
Magnetization: 0.0000 μB (112.0000 up, 112.0000 down)
Absolute magnetization: 0.0001 μB (∫|ρ↑−ρ↓|, with the PAW one-centre terms)
E sigma→0 (E₀):  -87987.241627 eV

Our DFT code, spin-polarised r²SCAN, polymorph F2 (state F2-1), seeded moments: opposed 1 (some lines and columns)
Crystal: 20 atoms, lattice volume = 615.120 Å³
Starting moments: Σ|m| = 20 μB on 20 of 20 sites
SCF iter   1: F=-87975.602906 eV  dr2=1.89e1  M=0.000 μB ∫|m|=2.447 μB
SCF iter   2: F=-87984.592131 eV  dr2=5.50e0  M=0.000 μB ∫|m|=2.085 μB
SCF iter  10: F=-87987.241386 eV  dr2=9.02e-6  M=0.000 μB ∫|m|=0.069 μB
SCF iter  18: F=-87987.241627 eV  dr2=2.13e-11  M=0.000 μB ∫|m|=0.000 μB
SCF converged after 18 iterations
Magnetization: 0.0000 μB (112.0000 up, 112.0000 down)
Absolute magnetization: 0.0001 μB (∫|ρ↑−ρ↓|, with the PAW one-centre terms)
E sigma→0 (E₀):  -87987.241627 eV

Our DFT code, spin-polarised r²SCAN, polymorph F2 (state F2-1), seeded moments: opposed 2 (some lines and columns)
Crystal: 20 atoms, lattice volume = 615.120 Å³
Starting moments: Σ|m| = 20 μB on 20 of 20 sites
SCF iter   1: F=-87975.567221 eV  dr2=1.89e1  M=0.000 μB ∫|m|=2.077 μB
SCF iter   2: F=-87984.612094 eV  dr2=5.50e0  M=0.000 μB ∫|m|=1.718 μB
SCF iter  10: F=-87987.241332 eV  dr2=7.59e-6  M=0.000 μB ∫|m|=0.070 μB
SCF iter  18: F=-87987.241627 eV  dr2=1.66e-11  M=0.000 μB ∫|m|=0.000 μB
SCF converged after 18 iterations
Magnetization: 0.0000 μB (112.0000 up, 112.0000 down)
Absolute magnetization: 0.0001 μB (∫|ρ↑−ρ↓|, with the PAW one-centre terms)
E sigma→0 (E₀):  -87987.241627 eV

Our DFT code, spin-polarised r²SCAN, polymorph F3 (state F3-1), seeded moments: parallel (some lines and columns)
Crystal: 20 atoms, lattice volume = 610.569 Å³
Starting moments: Σ|m| = 20 μB on 20 of 20 sites
SCF iter   1: F=-87972.931980 eV  dr2=2.10e1  M=0.413 μB ∫|m|=1.439 μB
SCF iter   2: F=-87978.632775 eV  dr2=1.28e1  M=0.000 μB ∫|m|=1.134 μB
SCF iter  10: F=-87986.841912 eV  dr2=1.95e-5  M=0.000 μB ∫|m|=0.076 μB
SCF iter  18: F=-87986.842304 eV  dr2=6.73e-11  M=0.000 μB ∫|m|=0.000 μB
SCF converged after 18 iterations
Magnetization: 0.0000 μB (112.0000 up, 112.0000 down)
Absolute magnetization: 0.0001 μB (∫|ρ↑−ρ↓|, with the PAW one-centre terms)
E sigma→0 (E₀):  -87986.842304 eV

Our DFT code, spin-polarised r²SCAN, polymorph F3 (state F3-1), seeded moments: opposed 1 (some lines and columns)
Crystal: 20 atoms, lattice volume = 610.569 Å³
Starting moments: Σ|m| = 20 μB on 20 of 20 sites
SCF iter   1: F=-87974.094485 eV  dr2=1.99e1  M=0.000 μB ∫|m|=2.392 μB
SCF iter   2: F=-87984.278288 eV  dr2=5.31e0  M=0.000 μB ∫|m|=2.031 μB
SCF iter  10: F=-87986.841722 eV  dr2=1.68e-5  M=0.000 μB ∫|m|=0.108 μB
SCF iter  18: F=-87986.842304 eV  dr2=3.11e-11  M=0.000 μB ∫|m|=0.000 μB
SCF converged after 18 iterations
Magnetization: 0.0000 μB (112.0000 up, 112.0000 down)
Absolute magnetization: 0.0001 μB (∫|ρ↑−ρ↓|, with the PAW one-centre terms)
E sigma→0 (E₀):  -87986.842304 eV

Our DFT code, spin-polarised r²SCAN, polymorph F3 (state F3-1), seeded moments: opposed 2 (some lines and columns)
Crystal: 20 atoms, lattice volume = 610.569 Å³
Starting moments: Σ|m| = 20 μB on 20 of 20 sites
SCF iter   1: F=-87974.207758 eV  dr2=1.98e1  M=0.000 μB ∫|m|=1.930 μB
SCF iter   2: F=-87984.292635 eV  dr2=5.33e0  M=0.000 μB ∫|m|=1.588 μB
SCF iter  10: F=-87986.841807 eV  dr2=1.45e-5  M=0.000 μB ∫|m|=0.092 μB
SCF iter  18: F=-87986.842304 eV  dr2=3.00e-11  M=0.000 μB ∫|m|=0.000 μB
SCF converged after 18 iterations
Magnetization: 0.0000 μB (112.0000 up, 112.0000 down)
Absolute magnetization: 0.0001 μB (∫|ρ↑−ρ↓|, with the PAW one-centre terms)
E sigma→0 (E₀):  -87986.842304 eV

Our DFT code, spin-polarised r²SCAN, polymorph S168, seeded moments: parallel (some lines and columns)
Crystal: 10 atoms, lattice volume = 304.358 Å³
Starting moments: Σ|m| = 10 μB on 10 of 10 sites
SCF iter   1: F=-43991.579043 eV  dr2=4.08e0  M=0.000 μB ∫|m|=0.690 μB
SCF iter   2: F=-43992.617384 eV  dr2=1.84e0  M=0.000 μB ∫|m|=0.578 μB
SCF iter  10: F=-43993.246220 eV  dr2=2.34e-6  M=0.000 μB ∫|m|=0.034 μB
SCF iter  18: F=-43993.246395 eV  dr2=4.77e-12  M=0.000 μB ∫|m|=0.000 μB
SCF converged after 18 iterations
Magnetization: 0.0000 μB (56.0000 up, 56.0000 down)
Absolute magnetization: 0.0000 μB (∫|ρ↑−ρ↓|, with the PAW one-centre terms)
E sigma→0 (E₀):  -43993.246395 eV

Our DFT code, spin-polarised r²SCAN, polymorph S168, seeded moments: opposed 1 (some lines and columns)
Crystal: 10 atoms, lattice volume = 304.358 Å³
Starting moments: Σ|m| = 10 μB on 10 of 10 sites
SCF iter   1: F=-43991.485952 eV  dr2=4.06e0  M=0.000 μB ∫|m|=1.198 μB
SCF iter   2: F=-43992.563967 eV  dr2=1.82e0  M=0.000 μB ∫|m|=1.020 μB
SCF iter  10: F=-43993.246265 eV  dr2=6.37e-6  M=0.000 μB ∫|m|=0.034 μB
SCF iter  18: F=-43993.246395 eV  dr2=1.26e-11  M=0.000 μB ∫|m|=0.000 μB
SCF converged after 18 iterations
Magnetization: 0.0000 μB (56.0000 up, 56.0000 down)
Absolute magnetization: 0.0000 μB (∫|ρ↑−ρ↓|, with the PAW one-centre terms)
E sigma→0 (E₀):  -43993.246395 eV

Our DFT code, spin-polarised r²SCAN, polymorph S168, seeded moments: opposed 2 (some lines and columns)
Crystal: 10 atoms, lattice volume = 304.358 Å³
Starting moments: Σ|m| = 10 μB on 10 of 10 sites
SCF iter   1: F=-43991.488179 eV  dr2=4.07e0  M=0.000 μB ∫|m|=1.025 μB
SCF iter   2: F=-43992.580054 eV  dr2=1.82e0  M=0.000 μB ∫|m|=0.851 μB
SCF iter  10: F=-43993.246259 eV  dr2=4.19e-6  M=0.000 μB ∫|m|=0.036 μB
SCF iter  18: F=-43993.246395 eV  dr2=2.28e-11  M=0.000 μB ∫|m|=0.000 μB
SCF converged after 18 iterations
Magnetization: 0.0000 μB (56.0000 up, 56.0000 down)
Absolute magnetization: 0.0000 μB (∫|ρ↑−ρ↓|, with the PAW one-centre terms)
E sigma→0 (E₀):  -43993.246395 eV

Our DFT code, spin-polarised r²SCAN, polymorph S49, seeded moments: parallel (some lines and columns)
Crystal: 20 atoms, lattice volume = 613.525 Å³
Starting moments: Σ|m| = 20 μB on 20 of 20 sites
SCF iter   1: F=-87973.200279 eV  dr2=2.12e1  M=0.143 μB ∫|m|=1.368 μB
SCF iter   2: F=-87984.361625 eV  dr2=5.42e0  M=0.000 μB ∫|m|=1.125 μB
SCF iter  10: F=-87986.820243 eV  dr2=1.11e-5  M=0.000 μB ∫|m|=0.076 μB
SCF iter  18: F=-87986.820625 eV  dr2=3.23e-11  M=0.000 μB ∫|m|=0.000 μB
SCF converged after 18 iterations
Magnetization: 0.0000 μB (112.0000 up, 112.0000 down)
Absolute magnetization: 0.0001 μB (∫|ρ↑−ρ↓|, with the PAW one-centre terms)
E sigma→0 (E₀):  -87986.820625 eV

Our DFT code, spin-polarised r²SCAN, polymorph S49, seeded moments: opposed 1 (some lines and columns)
Crystal: 20 atoms, lattice volume = 613.525 Å³
Starting moments: Σ|m| = 20 μB on 20 of 20 sites
SCF iter   1: F=-87973.160407 eV  dr2=2.11e1  M=0.000 μB ∫|m|=2.349 μB
SCF iter   2: F=-87984.250580 eV  dr2=5.39e0  M=0.000 μB ∫|m|=1.989 μB
SCF iter  10: F=-87986.820235 eV  dr2=1.63e-5  M=0.000 μB ∫|m|=0.086 μB
SCF iter  18: F=-87986.820625 eV  dr2=2.34e-11  M=0.000 μB ∫|m|=0.000 μB
SCF converged after 18 iterations
Magnetization: 0.0000 μB (112.0000 up, 112.0000 down)
Absolute magnetization: 0.0001 μB (∫|ρ↑−ρ↓|, with the PAW one-centre terms)
E sigma→0 (E₀):  -87986.820625 eV

Our DFT code, spin-polarised r²SCAN, polymorph S49, seeded moments: opposed 2 (some lines and columns)
Crystal: 20 atoms, lattice volume = 613.525 Å³
Starting moments: Σ|m| = 20 μB on 20 of 20 sites
SCF iter   1: F=-87973.052955 eV  dr2=2.12e1  M=0.000 μB ∫|m|=2.143 μB
SCF iter   2: F=-87984.267586 eV  dr2=5.39e0  M=0.000 μB ∫|m|=1.771 μB
SCF iter  10: F=-87986.820202 eV  dr2=1.40e-5  M=0.000 μB ∫|m|=0.083 μB
SCF iter  18: F=-87986.820625 eV  dr2=2.95e-11  M=0.000 μB ∫|m|=0.000 μB
SCF converged after 18 iterations
Magnetization: 0.0000 μB (112.0000 up, 112.0000 down)
Absolute magnetization: 0.0001 μB (∫|ρ↑−ρ↓|, with the PAW one-centre terms)
E sigma→0 (E₀):  -87986.820625 eV

Our DFT code, spin-polarised r²SCAN, polymorph S506, seeded moments: parallel (some lines and columns)
Crystal: 20 atoms, lattice volume = 607.018 Å³
Starting moments: Σ|m| = 20 μB on 20 of 20 sites
SCF iter   1: F=-87981.173294 eV  dr2=1.09e1  M=0.000 μB ∫|m|=1.368 μB
SCF iter   2: F=-87984.543308 eV  dr2=4.50e0  M=0.000 μB ∫|m|=1.137 μB
SCF iter  10: F=-87986.360691 eV  dr2=4.93e-6  M=0.000 μB ∫|m|=0.044 μB
SCF iter  18: F=-87986.360847 eV  dr2=9.28e-12  M=0.000 μB ∫|m|=0.000 μB
SCF converged after 18 iterations
Magnetization: 0.0000 μB (112.0000 up, 112.0000 down)
Absolute magnetization: 0.0001 μB (∫|ρ↑−ρ↓|, with the PAW one-centre terms)
E sigma→0 (E₀):  -87986.360847 eV

Our DFT code, spin-polarised r²SCAN, polymorph S506, seeded moments: opposed 1 (some lines and columns)
Crystal: 20 atoms, lattice volume = 607.018 Å³
Starting moments: Σ|m| = 20 μB on 20 of 20 sites
SCF iter   1: F=-87980.923277 eV  dr2=1.09e1  M=0.000 μB ∫|m|=2.399 μB
SCF iter   2: F=-87984.450511 eV  dr2=4.46e0  M=0.000 μB ∫|m|=2.027 μB
SCF iter  10: F=-87986.360692 eV  dr2=8.24e-6  M=0.000 μB ∫|m|=0.059 μB
SCF iter  18: F=-87986.360847 eV  dr2=2.83e-11  M=0.000 μB ∫|m|=0.000 μB
SCF converged after 18 iterations
Magnetization: 0.0000 μB (112.0000 up, 112.0000 down)
Absolute magnetization: 0.0001 μB (∫|ρ↑−ρ↓|, with the PAW one-centre terms)
E sigma→0 (E₀):  -87986.360847 eV

Our DFT code, spin-polarised r²SCAN, polymorph S506, seeded moments: opposed 2 (some lines and columns)
Crystal: 20 atoms, lattice volume = 607.018 Å³
Starting moments: Σ|m| = 20 μB on 20 of 20 sites
SCF iter   1: F=-87980.958109 eV  dr2=1.09e1  M=0.000 μB ∫|m|=1.979 μB
SCF iter   2: F=-87984.470700 eV  dr2=4.47e0  M=0.000 μB ∫|m|=1.623 μB
SCF iter  10: F=-87986.360704 eV  dr2=7.15e-6  M=0.000 μB ∫|m|=0.051 μB
SCF iter  18: F=-87986.360847 eV  dr2=1.84e-11  M=0.000 μB ∫|m|=0.000 μB
SCF converged after 18 iterations
Magnetization: 0.0000 μB (112.0000 up, 112.0000 down)
Absolute magnetization: 0.0001 μB (∫|ρ↑−ρ↓|, with the PAW one-centre terms)
E sigma→0 (E₀):  -87986.360847 eV

Our DFT code, spin-polarised r²SCAN, polymorph S53, seeded moments: parallel (some lines and columns)
Crystal: 40 atoms, lattice volume = 1234.725 Å³
Starting moments: Σ|m| = 40 μB on 40 of 40 sites
SCF iter   1: F=-175944.910468 eV  dr2=4.33e1  M=0.838 μB ∫|m|=2.863 μB
SCF iter   2: F=-175958.567724 eV  dr2=2.38e1  M=0.006 μB ∫|m|=2.269 μB
SCF iter  10: F=-175973.332346 eV  dr2=7.22e-5  M=0.000 μB ∫|m|=0.192 μB
SCF iter  18: F=-175973.333550 eV  dr2=2.18e-10  M=0.000 μB ∫|m|=0.000 μB
SCF converged after 18 iterations
Magnetization: 0.0000 μB (224.0000 up, 224.0000 down)
Absolute magnetization: 0.0002 μB (∫|ρ↑−ρ↓|, with the PAW one-centre terms)
E sigma→0 (E₀):  -175973.333550 eV

Our DFT code, spin-polarised r²SCAN, polymorph S53, seeded moments: opposed 1 (some lines and columns)
Crystal: 40 atoms, lattice volume = 1234.725 Å³
Starting moments: Σ|m| = 40 μB on 40 of 40 sites
SCF iter   1: F=-175947.326686 eV  dr2=4.08e1  M=-0.006 μB ∫|m|=4.246 μB
SCF iter   2: F=-175967.974020 eV  dr2=1.11e1  M=0.000 μB ∫|m|=3.541 μB
SCF iter  10: F=-175973.332487 eV  dr2=3.88e-5  M=0.000 μB ∫|m|=0.193 μB
SCF iter  19: F=-175973.333550 eV  dr2=2.58e-11  M=0.000 μB ∫|m|=0.000 μB
SCF converged after 19 iterations
Magnetization: 0.0000 μB (224.0000 up, 224.0000 down)
Absolute magnetization: 0.0001 μB (∫|ρ↑−ρ↓|, with the PAW one-centre terms)
E sigma→0 (E₀):  -175973.333550 eV

Our DFT code, spin-polarised r²SCAN, polymorph S53, seeded moments: opposed 2 (some lines and columns)
Crystal: 40 atoms, lattice volume = 1234.725 Å³
Starting moments: Σ|m| = 40 μB on 40 of 40 sites
SCF iter   1: F=-175947.162998 eV  dr2=4.10e1  M=-0.001 μB ∫|m|=4.132 μB
SCF iter   2: F=-175967.977338 eV  dr2=1.11e1  M=0.000 μB ∫|m|=3.418 μB
SCF iter  10: F=-175973.332924 eV  dr2=2.96e-5  M=0.000 μB ∫|m|=0.146 μB
SCF iter  18: F=-175973.333550 eV  dr2=7.23e-11  M=0.000 μB ∫|m|=0.000 μB
SCF converged after 18 iterations
Magnetization: 0.0000 μB (224.0000 up, 224.0000 down)
Absolute magnetization: 0.0002 μB (∫|ρ↑−ρ↓|, with the PAW one-centre terms)
E sigma→0 (E₀):  -175973.333550 eV

Our DFT code, spin-polarised r²SCAN, polymorph S57, seeded moments: parallel (some lines and columns)
Crystal: 60 atoms, lattice volume = 1833.946 Å³
Starting moments: Σ|m| = 60 μB on 60 of 60 sites
SCF iter   1: F=-263919.988583 eV  dr2=6.51e1  M=0.000 μB ∫|m|=4.084 μB
SCF iter   2: F=-263952.051130 eV  dr2=1.81e1  M=0.000 μB ∫|m|=3.329 μB
SCF iter  10: F=-263960.793679 eV  dr2=2.62e-5  M=0.000 μB ∫|m|=0.235 μB
SCF iter  18: F=-263960.794879 eV  dr2=6.71e-11  M=0.000 μB ∫|m|=0.000 μB
SCF converged after 18 iterations
Magnetization: 0.0000 μB (336.0000 up, 336.0000 down)
Absolute magnetization: 0.0002 μB (∫|ρ↑−ρ↓|, with the PAW one-centre terms)
E sigma→0 (E₀):  -263960.794879 eV

Our DFT code, spin-polarised r²SCAN, polymorph S57, seeded moments: opposed 1 (some lines and columns)
Crystal: 60 atoms, lattice volume = 1833.946 Å³
Starting moments: Σ|m| = 60 μB on 60 of 60 sites
SCF iter   1: F=-263917.467602 eV  dr2=6.71e1  M=0.000 μB ∫|m|=6.678 μB
SCF iter   2: F=-263952.125632 eV  dr2=1.75e1  M=0.000 μB ∫|m|=5.552 μB
SCF iter  10: F=-263960.793796 eV  dr2=4.80e-5  M=0.000 μB ∫|m|=0.240 μB
SCF iter  18: F=-263960.794879 eV  dr2=9.19e-11  M=0.000 μB ∫|m|=0.000 μB
SCF converged after 18 iterations
Magnetization: 0.0000 μB (336.0000 up, 336.0000 down)
Absolute magnetization: 0.0003 μB (∫|ρ↑−ρ↓|, with the PAW one-centre terms)
E sigma→0 (E₀):  -263960.794879 eV

Our DFT code, spin-polarised r²SCAN, polymorph S57, seeded moments: opposed 2 (some lines and columns)
Crystal: 60 atoms, lattice volume = 1833.946 Å³
Starting moments: Σ|m| = 60 μB on 60 of 60 sites
SCF iter   1: F=-263917.214873 eV  dr2=6.74e1  M=0.000 μB ∫|m|=6.309 μB
SCF iter   2: F=-263952.157113 eV  dr2=1.75e1  M=0.000 μB ∫|m|=5.155 μB
SCF iter  10: F=-263960.793704 eV  dr2=3.90e-5  M=0.000 μB ∫|m|=0.243 μB
SCF iter  18: F=-263960.794879 eV  dr2=8.76e-11  M=0.000 μB ∫|m|=0.000 μB
SCF converged after 18 iterations
Magnetization: 0.0000 μB (336.0000 up, 336.0000 down)
Absolute magnetization: 0.0003 μB (∫|ρ↑−ρ↓|, with the PAW one-centre terms)
E sigma→0 (E₀):  -263960.794879 eV

Our DFT code, spin-polarised r²SCAN, polymorph S58, seeded moments: parallel (some lines and columns)
Crystal: 60 atoms, lattice volume = 1830.805 Å³
Starting moments: Σ|m| = 60 μB on 60 of 60 sites
SCF iter   1: F=-263920.644924 eV  dr2=6.40e1  M=0.000 μB ∫|m|=4.109 μB
SCF iter   2: F=-263951.728518 eV  dr2=1.81e1  M=0.000 μB ∫|m|=3.345 μB
SCF iter  10: F=-263960.444532 eV  dr2=2.44e-5  M=0.000 μB ∫|m|=0.252 μB
SCF iter  18: F=-263960.445864 eV  dr2=1.04e-10  M=0.000 μB ∫|m|=0.000 μB
SCF converged after 18 iterations
Magnetization: 0.0000 μB (336.0000 up, 336.0000 down)
Absolute magnetization: 0.0003 μB (∫|ρ↑−ρ↓|, with the PAW one-centre terms)
E sigma→0 (E₀):  -263960.445864 eV

Our DFT code, spin-polarised r²SCAN, polymorph S58, seeded moments: opposed 1 (some lines and columns)
Crystal: 60 atoms, lattice volume = 1830.805 Å³
Starting moments: Σ|m| = 60 μB on 60 of 60 sites
SCF iter   1: F=-263918.383121 eV  dr2=6.57e1  M=0.000 μB ∫|m|=6.705 μB
SCF iter   2: F=-263951.752099 eV  dr2=1.76e1  M=0.000 μB ∫|m|=5.591 μB
SCF iter  10: F=-263960.444332 eV  dr2=2.72e-5  M=0.000 μB ∫|m|=0.293 μB
SCF iter  19: F=-263960.445864 eV  dr2=2.14e-11  M=0.000 μB ∫|m|=0.000 μB
SCF converged after 19 iterations
Magnetization: 0.0000 μB (336.0000 up, 336.0000 down)
Absolute magnetization: 0.0001 μB (∫|ρ↑−ρ↓|, with the PAW one-centre terms)
E sigma→0 (E₀):  -263960.445864 eV

Our DFT code, spin-polarised r²SCAN, polymorph S58, seeded moments: opposed 2 (some lines and columns)
Crystal: 60 atoms, lattice volume = 1830.805 Å³
Starting moments: Σ|m| = 60 μB on 60 of 60 sites
SCF iter   1: F=-263918.046675 eV  dr2=6.61e1  M=0.000 μB ∫|m|=6.118 μB
SCF iter   2: F=-263951.871811 eV  dr2=1.75e1  M=0.000 μB ∫|m|=5.071 μB
SCF iter  10: F=-263960.445122 eV  dr2=3.41e-5  M=0.000 μB ∫|m|=0.195 μB
SCF iter  18: F=-263960.445864 eV  dr2=8.62e-11  M=0.000 μB ∫|m|=0.000 μB
SCF converged after 18 iterations
Magnetization: 0.0000 μB (336.0000 up, 336.0000 down)
Absolute magnetization: 0.0003 μB (∫|ρ↑−ρ↓|, with the PAW one-centre terms)
E sigma→0 (E₀):  -263960.445864 eV

Our DFT code, spin-polarised r²SCAN, polymorph S63, seeded moments: parallel (some lines and columns)
Crystal: 20 atoms, lattice volume = 620.943 Å³
Starting moments: Σ|m| = 20 μB on 20 of 20 sites
SCF iter   1: F=-87975.422859 eV  dr2=1.90e1  M=0.000 μB ∫|m|=1.370 μB
SCF iter   2: F=-87984.046280 eV  dr2=5.88e0  M=0.000 μB ∫|m|=1.123 μB
SCF iter  10: F=-87986.827132 eV  dr2=8.68e-6  M=0.000 μB ∫|m|=0.083 μB
SCF iter  18: F=-87986.827580 eV  dr2=3.04e-11  M=0.000 μB ∫|m|=0.000 μB
SCF converged after 18 iterations
Magnetization: 0.0000 μB (112.0000 up, 112.0000 down)
Absolute magnetization: 0.0001 μB (∫|ρ↑−ρ↓|, with the PAW one-centre terms)
E sigma→0 (E₀):  -87986.827580 eV

Our DFT code, spin-polarised r²SCAN, polymorph S63, seeded moments: opposed 1 (some lines and columns)
Crystal: 20 atoms, lattice volume = 620.943 Å³
Starting moments: Σ|m| = 20 μB on 20 of 20 sites
SCF iter   1: F=-87974.934820 eV  dr2=1.93e1  M=0.000 μB ∫|m|=2.461 μB
SCF iter   2: F=-87984.011622 eV  dr2=5.76e0  M=0.000 μB ∫|m|=2.099 μB
SCF iter  10: F=-87986.827151 eV  dr2=1.73e-5  M=0.000 μB ∫|m|=0.093 μB
SCF iter  18: F=-87986.827580 eV  dr2=3.34e-11  M=0.000 μB ∫|m|=0.000 μB
SCF converged after 18 iterations
Magnetization: 0.0000 μB (112.0000 up, 112.0000 down)
Absolute magnetization: 0.0001 μB (∫|ρ↑−ρ↓|, with the PAW one-centre terms)
E sigma→0 (E₀):  -87986.827580 eV

Our DFT code, spin-polarised r²SCAN, polymorph S63, seeded moments: opposed 2 (some lines and columns)
Crystal: 20 atoms, lattice volume = 620.943 Å³
Starting moments: Σ|m| = 20 μB on 20 of 20 sites
SCF iter   1: F=-87974.950924 eV  dr2=1.93e1  M=0.000 μB ∫|m|=2.060 μB
SCF iter   2: F=-87984.023003 eV  dr2=5.77e0  M=0.000 μB ∫|m|=1.720 μB
SCF iter  10: F=-87986.827110 eV  dr2=1.27e-5  M=0.000 μB ∫|m|=0.091 μB
SCF iter  18: F=-87986.827580 eV  dr2=3.43e-11  M=0.000 μB ∫|m|=0.000 μB
SCF converged after 18 iterations
Magnetization: 0.0000 μB (112.0000 up, 112.0000 down)
Absolute magnetization: 0.0001 μB (∫|ρ↑−ρ↓|, with the PAW one-centre terms)
E sigma→0 (E₀):  -87986.827580 eV
